# A search under pressure: BaTi4Ge8

DFT here is VASP in r²SCAN+rVV10.

S1 at 5 GPa, as DFT relaxed it:
Amm2; a 7.129, b 3.630, c 35.323, α 90.0, β 90.0, γ 90.0
Ba 2a 0.000 0.000 0.750
Ba 2b 0.500 0.000 0.715
Ti 2a 0.000 0.500 0.857
Ti 4c 0.248 0.000 0.555
Ti 2a 0.000 0.500 0.608
Ti 4c 0.251 0.000 0.974
Ti 2b 0.500 0.500 0.860
Ti 2b 0.500 0.500 0.615
Ge 4c 0.254 0.000 0.836
Ge 2a 0.000 0.500 0.538
Ge 4c 0.188 0.500 0.675
Ge 4c 0.320 0.500 0.790
Ge 4c 0.246 0.000 0.628
Ge 2a 0.000 0.500 0.990
Ge 2a 0.000 0.000 0.914
Ge 4c 0.250 0.500 0.916
Ge 2b 0.500 0.500 0.543
Ge 2b 0.500 0.500 0.993
Ge 2b 0.500 0.000 0.915
Ba has 8 neighbours at 3.21–3.77 Å; Ti has 11 or 14 neighbours at 2.48–4.20 Å; Ge has 7 to 9 neighbours at 2.48–3.56 Å.

VASP's OSZICAR for S1 at 5 GPa, and the stress from its OUTCAR, to which the script adds a correction for the finite basis (the Pulay stress):
       N       E                     dE             d eps       ncg     rms          rms(c)
DAV:   1    -0.405670862773E+03   -0.40567E+03   -0.15886E+01 18848   0.355E+01    0.137E+01
DAV:   2    -0.457044720727E+03   -0.51374E+02   -0.14964E+02 20184   0.981E+01    0.434E+01
DAV:   3    -0.405209548097E+03    0.51835E+02   -0.89456E+01 20440   0.626E+01    0.144E+01
DAV:   4    -0.402673890585E+03    0.25357E+01   -0.13024E+01 21000   0.221E+01    0.767E+00
DAV:   5    -0.402101871240E+03    0.57202E+00   -0.29790E+00 21840   0.112E+01    0.581E+00
DAV:   6    -0.401828568738E+03    0.27330E+00   -0.10651E+00 21144   0.604E+00    0.429E+00
DAV:   7    -0.401637249209E+03    0.19132E+00   -0.76513E-01 19848   0.557E+00    0.238E+00
DAV:   8    -0.401630867758E+03    0.63815E-02   -0.34424E-01 22464   0.410E+00    0.162E+00
DAV:   9    -0.401618244746E+03    0.12623E-01   -0.30499E-01 20088   0.341E+00    0.574E-01
DAV:  10    -0.401639150650E+03   -0.20906E-01   -0.13892E-01 20960   0.236E+00    0.795E-01
DAV:  11    -0.401628932054E+03    0.10219E-01   -0.32544E-02 22464   0.161E+00    0.270E-01
DAV:  12    -0.401629726278E+03   -0.79422E-03   -0.10029E-02 20688   0.723E-01    0.154E-01
DAV:  13    -0.401629760538E+03   -0.34260E-04   -0.25363E-03 20552   0.563E-01    0.847E-02
DAV:  14    -0.401629993726E+03   -0.23319E-03   -0.12792E-03 22416   0.309E-01    0.125E-01
DAV:  15    -0.401629812802E+03    0.18092E-03   -0.41291E-04 21214   0.141E-01    0.761E-02
DAV:  16    -0.401629795484E+03    0.17318E-04   -0.18005E-04 15536   0.954E-02    0.435E-02
DAV:  17    -0.401629777569E+03    0.17916E-04   -0.83438E-05 13792   0.880E-02    0.218E-02
DAV:  18    -0.401629775325E+03    0.22436E-05   -0.49237E-05 12472   0.704E-02
   1 F= -.40162978E+03 E0= -.40160689E+03  d E =-.457706E-01
  in kB      40.73945    41.20294    44.78002     0.00000     0.00000     0.00000
  external pressure =       42.24 kB  Pullay stress =        0.00 kB

S2 at 5 GPa, as DFT relaxed it:
Cm; a 35.165, b 3.638, c 10.730, α 90.0, β 90.3, γ 90.0
Ba 2a 0.176 0.500 0.989
Ba 2a 0.157 0.500 0.333
Ba 2a 0.140 0.500 0.680
Ti 2a 0.280 0.000 0.998
Ti 2a 0.479 0.000 0.166
Ti 2a 0.033 0.000 0.006
Ti 2a 0.397 0.500 0.167
Ti 2a 0.282 0.000 0.336
Ti 2a 0.479 0.000 0.500
Ti 2a 0.037 0.000 0.332
Ti 2a 0.399 0.500 0.500
Ti 2a 0.283 0.000 0.661
Ti 2a 0.479 0.000 0.837
Ti 2a 0.039 0.000 0.672
Ti 2a 0.397 0.500 0.833
Ge 2a 0.262 0.500 0.167
Ge 2a 0.462 0.500 0.001
Ge 2a 0.101 0.000 0.135
Ge 2a 0.218 0.000 0.184
Ge 2a 0.054 0.500 0.169
Ge 2a 0.414 0.000 0.000
Ge 2a 0.338 0.500 0.998
Ge 2a 0.339 0.000 0.166
Ge 2a 0.259 0.500 0.499
Ge 2a 0.465 0.500 0.333
Ge 2a 0.097 0.000 0.486
Ge 2a 0.212 0.000 0.533
Ge 2a 0.052 0.500 0.503
Ge 2a 0.416 0.000 0.333
Ge 2a 0.339 0.500 0.334
Ge 2a 0.340 0.000 0.499
Ge 2a 0.260 0.500 0.826
Ge 2a 0.467 0.500 0.668
Ge 2a 0.099 0.000 0.888
Ge 2a 0.214 0.000 0.775
Ge 2a 0.053 0.500 0.841
Ge 2a 0.417 0.000 0.667
Ge 2a 0.340 0.500 0.665
Ge 2a 0.339 0.000 0.832
Ba has 8 neighbours at 3.14–3.77 Å; Ti has 10 to 14 neighbours at 2.49–4.11 Å; Ge has 6 to 9 neighbours at 2.41–3.63 Å.

VASP's OSZICAR for S2 at 5 GPa, and the stress from its OUTCAR, to which the script adds a correction for the finite basis (the Pulay stress):
       N       E                     dE             d eps       ncg     rms          rms(c)
DAV:   1    -0.605174246745E+03   -0.60517E+03   -0.19264E+01 26190   0.279E+01    0.771E+00
DAV:   2    -0.610164040575E+03   -0.49898E+01   -0.33966E+01 27585   0.469E+01    0.174E+01
DAV:   3    -0.603197011890E+03    0.69670E+01   -0.28113E+01 28245   0.286E+01    0.785E+00
DAV:   4    -0.602214006529E+03    0.98301E+00   -0.36038E+00 27675   0.146E+01    0.311E+00
DAV:   5    -0.602226176360E+03   -0.12170E-01   -0.10487E+00 30240   0.717E+00    0.235E+00
DAV:   6    -0.602208659059E+03    0.17517E-01   -0.36240E-01 30780   0.358E+00    0.190E+00
DAV:   7    -0.602236702763E+03   -0.28044E-01   -0.10356E-01 28845   0.308E+00    0.201E+00
DAV:   8    -0.602228300889E+03    0.84019E-02   -0.55569E-02 28620   0.248E+00    0.162E+00
DAV:   9    -0.602225955652E+03    0.23452E-02   -0.75878E-02 29970   0.340E+00    0.121E+00
DAV:  10    -0.602203870786E+03    0.22085E-01   -0.83140E-02 29400   0.199E+00    0.771E-01
DAV:  11    -0.602203655422E+03    0.21536E-03   -0.38598E-02 27780   0.153E+00    0.426E-01
DAV:  12    -0.602204837507E+03   -0.11821E-02   -0.12453E-02 31935   0.595E-01    0.315E-01
DAV:  13    -0.602205097955E+03   -0.26045E-03   -0.22940E-03 32715   0.237E-01    0.319E-01
DAV:  14    -0.602205117421E+03   -0.19466E-04   -0.72207E-04 27060   0.160E-01    0.288E-01
DAV:  15    -0.602205144790E+03   -0.27369E-04   -0.88233E-04 25635   0.276E-01    0.196E-01
DAV:  16    -0.602205036670E+03    0.10812E-03   -0.66715E-04 25950   0.301E-01    0.145E-01
DAV:  17    -0.602205006624E+03    0.30046E-04   -0.26743E-04 26400   0.195E-01    0.127E-01
DAV:  18    -0.602204984616E+03    0.22008E-04   -0.90033E-05 21555   0.856E-02    0.114E-01
DAV:  19    -0.602204962052E+03    0.22564E-04   -0.26826E-05 14730   0.500E-02    0.106E-01
DAV:  20    -0.602204919324E+03    0.42728E-04   -0.82211E-05 18765   0.615E-02    0.848E-02
DAV:  21    -0.602204902514E+03    0.16810E-04   -0.58972E-05 19890   0.924E-02    0.632E-02
DAV:  22    -0.602204898622E+03    0.38923E-05   -0.37658E-05 17205   0.611E-02
   1 F= -.60220490E+03 E0= -.60216747E+03  d E =-.748532E-01
  in kB      44.77385    45.34162    45.08366    -0.00000    -0.00000     0.08140
  external pressure =       45.07 kB  Pullay stress =        0.00 kB

S3 at 5 GPa, as DFT relaxed it:
Imm2; a 3.627, b 7.216, c 34.957, α 90.0, β 90.0, γ 90.0
Ba 2b 0.500 0.000 0.239
Ba 2a 0.500 0.500 0.213
Ti 2a 0.000 0.000 0.098
Ti 2b 0.000 0.500 0.406
Ti 4d 0.500 0.755 0.343
Ti 4d 0.000 0.248 0.484
Ti 2b 0.000 0.500 0.102
Ti 2a 0.000 0.000 0.400
Ge 4d 0.500 0.754 0.122
Ge 4d 0.500 0.249 0.416
Ge 4d 0.000 0.715 0.283
Ge 4d 0.000 0.185 0.168
Ge 2b 0.000 0.500 0.335
Ge 2a 0.500 0.500 0.467
Ge 4d 0.000 0.748 0.043
Ge 2b 0.500 0.000 0.042
Ge 2a 0.000 0.000 0.325
Ge 2b 0.500 0.000 0.466
Ge 2a 0.500 0.500 0.043
Ba has 8 or 12 neighbours at 3.14–3.73 Å; Ti has 12 to 14 neighbours at 2.48–4.28 Å; Ge has 7 to 9 neighbours at 2.40–3.66 Å.

VASP's OSZICAR for S3 at 5 GPa, and the stress from its OUTCAR, to which the script adds a correction for the finite basis (the Pulay stress):
       N       E                     dE             d eps       ncg     rms          rms(c)
DAV:   1    -0.405308340574E+03   -0.40531E+03   -0.14434E+01 30616   0.313E+01    0.961E+00
DAV:   2    -0.433949621262E+03   -0.28641E+02   -0.73935E+01 31472   0.795E+01    0.374E+01
DAV:   3    -0.401606478412E+03    0.32343E+02   -0.49068E+01 33128   0.515E+01    0.102E+01
DAV:   4    -0.401504449932E+03    0.10203E+00   -0.76630E+00 31752   0.186E+01    0.409E+00
DAV:   5    -0.401490847703E+03    0.13602E-01   -0.17141E+00 32352   0.993E+00    0.299E+00
DAV:   6    -0.401409263689E+03    0.81584E-01   -0.82429E-01 29472   0.685E+00    0.154E+00
DAV:   7    -0.401408121725E+03    0.11420E-02   -0.31857E-01 29808   0.720E+00    0.125E+00
DAV:   8    -0.401408431099E+03   -0.30937E-03   -0.15266E-01 35752   0.320E+00    0.108E+00
DAV:   9    -0.401412055552E+03   -0.36245E-02   -0.46397E-02 36032   0.140E+00    0.894E-01
DAV:  10    -0.401417610704E+03   -0.55552E-02   -0.26225E-02 34520   0.133E+00    0.667E-01
DAV:  11    -0.401414592023E+03    0.30187E-02   -0.13386E-02 34400   0.152E+00    0.275E-01
DAV:  12    -0.401414253306E+03    0.33872E-03   -0.45332E-03 32992   0.627E-01    0.955E-02
DAV:  13    -0.401414296409E+03   -0.43103E-04   -0.10963E-03 29400   0.492E-01    0.754E-02
DAV:  14    -0.401414325517E+03   -0.29109E-04   -0.51153E-04 34352   0.182E-01    0.508E-02
DAV:  15    -0.401414321165E+03    0.43524E-05   -0.12290E-04 27808   0.898E-02    0.354E-02
DAV:  16    -0.401414313143E+03    0.80219E-05   -0.35453E-05 18504   0.109E-01    0.210E-02
DAV:  17    -0.401414310435E+03    0.27079E-05   -0.15483E-05 14480   0.521E-02
   1 F= -.40141431E+03 E0= -.40138860E+03  d E =-.514211E-01
  in kB      42.58146    42.47629    42.51467     0.00000     0.00000     0.00000
  external pressure =       42.52 kB  Pullay stress =        0.00 kB

TiGe2 at 5 GPa, as DFT relaxed it:
Fddd (origin choice 1); a 4.930, b 8.458, c 8.683, α 90.0, β 90.0, γ 90.0
Ti 8a 0.250 0.750 0.750
Ge 16f 0.250 0.417 0.750
Ti has 14 neighbours at 2.59–3.27 Å; Ge has 7 neighbours at 2.59–2.84 Å.

VASP's OSZICAR for TiGe2 at 5 GPa, and the stress from its OUTCAR, to which the script adds a correction for the finite basis (the Pulay stress):
       N       E                     dE             d eps       ncg     rms          rms(c)
DAV:   1    -0.870134286678E+02   -0.87013E+02   -0.37574E+00 31276   0.349E+01    0.515E+00
DAV:   2    -0.863201140891E+02    0.69331E+00   -0.30288E+00 31708   0.308E+01    0.266E+00
DAV:   3    -0.861703113600E+02    0.14980E+00   -0.49425E-01 36372   0.119E+01    0.108E+00
DAV:   4    -0.861790005608E+02   -0.86892E-02   -0.57919E-02 34396   0.201E+00    0.998E-01
DAV:   5    -0.861794031631E+02   -0.40260E-03   -0.36498E-03 37756   0.685E-01    0.101E+00
DAV:   6    -0.861792030675E+02    0.20010E-03   -0.72122E-04 37540   0.395E-01    0.101E+00
DAV:   7    -0.862098085783E+02   -0.30606E-01   -0.11253E-01 32007   0.442E+00    0.204E+00
DAV:   8    -0.862433574483E+02   -0.33549E-01   -0.54372E-02 37580   0.235E+00    0.283E+00
DAV:   9    -0.862509687909E+02   -0.76113E-02   -0.38948E-03 36164   0.740E-01    0.306E+00
DAV:  10    -0.862891524910E+02   -0.38184E-01   -0.17516E-02 32095   0.158E+00    0.373E+00
DAV:  11    -0.863159583646E+02   -0.26806E-01   -0.11289E-02 35708   0.104E+00    0.416E+00
DAV:  12    -0.863019551326E+02    0.14003E-01   -0.21241E-03 35442   0.616E-01    0.395E+00
DAV:  13    -0.863007146819E+02    0.12405E-02   -0.16801E-04 31724   0.142E-01    0.392E+00
DAV:  14    -0.862822966218E+02    0.18418E-01   -0.32758E-03 30281   0.694E-01    0.360E+00
DAV:  15    -0.862044319565E+02    0.77865E-01   -0.10643E-01 31631   0.400E+00    0.174E+00
DAV:  16    -0.861866965748E+02    0.17735E-01   -0.60188E-02 35508   0.234E+00    0.720E-01
DAV:  17    -0.861834115941E+02    0.32850E-02   -0.76370E-03 34527   0.103E+00    0.348E-01
DAV:  18    -0.861835383717E+02   -0.12678E-03   -0.50321E-04 34564   0.309E-01    0.352E-01
DAV:  19    -0.861833396566E+02    0.19872E-03   -0.87776E-05 32796   0.129E-01    0.315E-01
DAV:  20    -0.861820200965E+02    0.13196E-02   -0.31803E-03 32579   0.724E-01    0.109E-01
DAV:  21    -0.861820044939E+02    0.15603E-04   -0.95514E-04 37388   0.327E-01    0.105E-01
DAV:  22    -0.861820092411E+02   -0.47472E-05   -0.42667E-05 34343   0.860E-02    0.834E-02
DAV:  23    -0.861820124563E+02   -0.32152E-05   -0.21844E-06 16988   0.255E-02    0.718E-02
DAV:  24    -0.861820189467E+02   -0.64904E-05   -0.78087E-06 20391   0.254E-02    0.479E-02
DAV:  25    -0.861820259277E+02   -0.69810E-05   -0.45775E-06 18831   0.248E-02    0.307E-02
DAV:  26    -0.861820329098E+02   -0.69821E-05   -0.66631E-06 20782   0.288E-02    0.137E-02
DAV:  27    -0.861820369861E+02   -0.40763E-05   -0.21125E-06 12849   0.296E-02    0.513E-03
DAV:  28    -0.861820374820E+02   -0.49590E-06   -0.13717E-06 12345   0.241E-02
   1 F= -.86182037E+02 E0= -.86178112E+02  d E =-.785067E-02
  in kB      48.33909    38.25694    35.42886     0.00000    -0.00000    -0.00000
  external pressure =       40.67 kB  Pullay stress =        0.00 kB

Ti5Ge4 at 5 GPa, as DFT relaxed it:
Pnma; a 6.562, b 12.622, c 6.662, α 90.0, β 90.0, γ 90.0
Ti 4c 0.827 0.750 0.996
Ti 8d 0.650 0.626 0.667
Ti 8d 0.487 0.593 0.178
Ge 4c 0.683 0.750 0.348
Ge 4c 0.454 0.750 0.890
Ge 8d 0.692 0.461 0.463
Ti has 11 to 15 neighbours at 2.48–3.45 Å; Ge has 8 or 9 neighbours at 2.48–2.87 Å.

VASP's OSZICAR for Ti5Ge4 at 5 GPa, and the stress from its OUTCAR, to which the script adds a correction for the finite basis (the Pulay stress):
       N       E                     dE             d eps       ncg     rms          rms(c)
DAV:   1    -0.540840593081E+03   -0.54084E+03   -0.12432E+01 14031   0.228E+01    0.335E+00
DAV:   2    -0.540570695961E+03    0.26990E+00   -0.26185E+00 16659   0.150E+01    0.170E+00
DAV:   3    -0.540644152438E+03   -0.73456E-01   -0.10538E+00 17676   0.777E+00    0.222E+00
DAV:   4    -0.540627458714E+03    0.16694E-01   -0.45964E-01 18846   0.383E+00    0.229E+00
DAV:   5    -0.540641820447E+03   -0.14362E-01   -0.98790E-02 19188   0.126E+00    0.264E+00
DAV:   6    -0.540656432102E+03   -0.14612E-01   -0.50598E-02 16191   0.159E+00    0.246E+00
DAV:   7    -0.540658288199E+03   -0.18561E-02   -0.38375E-02 15975   0.183E+00    0.183E+00
DAV:   8    -0.540656751798E+03    0.15364E-02   -0.19828E-02 16335   0.110E+00    0.127E+00
DAV:   9    -0.540656133715E+03    0.61808E-03   -0.84120E-03 18000   0.548E-01    0.969E-01
DAV:  10    -0.540654361781E+03    0.17719E-02   -0.51100E-03 17577   0.315E-01    0.871E-01
DAV:  11    -0.540653032857E+03    0.13289E-02   -0.17213E-03 14265   0.252E-01    0.773E-01
DAV:  12    -0.540650426122E+03    0.26067E-02   -0.49357E-03 15336   0.477E-01    0.510E-01
DAV:  13    -0.540649893618E+03    0.53250E-03   -0.22524E-03 15750   0.250E-01    0.402E-01
DAV:  14    -0.540649974895E+03   -0.81277E-04   -0.50606E-04 12384   0.135E-01    0.396E-01
DAV:  15    -0.540649971787E+03    0.31086E-05   -0.14928E-04  9936   0.606E-02    0.389E-01
DAV:  16    -0.540650047498E+03   -0.75711E-04   -0.52132E-05  8352   0.539E-02    0.396E-01
DAV:  17    -0.540649489008E+03    0.55849E-03   -0.83631E-04 15021   0.190E-01    0.339E-01
DAV:  18    -0.540650027731E+03   -0.53872E-03   -0.53658E-04 13698   0.188E-01    0.340E-01
DAV:  19    -0.540650130652E+03   -0.10292E-03   -0.67177E-04 14688   0.332E-01    0.215E-01
DAV:  20    -0.540649500451E+03    0.63020E-03   -0.70754E-04 15804   0.208E-01    0.147E-01
DAV:  21    -0.540649379430E+03    0.12102E-03   -0.32951E-04 13491   0.964E-02    0.104E-01
DAV:  22    -0.540649285687E+03    0.93743E-04   -0.21729E-04 11583   0.839E-02    0.740E-02
DAV:  23    -0.540649230390E+03    0.55297E-04   -0.26093E-04 12492   0.901E-02    0.371E-02
DAV:  24    -0.540649217150E+03    0.13240E-04   -0.13131E-04 10737   0.706E-02    0.107E-02
DAV:  25    -0.540649221882E+03   -0.47318E-05   -0.62531E-05 10143   0.543E-02
   1 F= -.54064922E+03 E0= -.54060288E+03  d E =-.926840E-01
  in kB      37.92440    38.21689    38.47886     0.00000     0.00000     0.00000
  external pressure =       38.21 kB  Pullay stress =        0.00 kB

BaGe2 at 5 GPa, as DFT relaxed it:
P-3m1; a 4.117, b 4.117, c 5.162, α 90.0, β 90.0, γ 120.0
Ba 1a 0.000 0.000 0.000
Ge 2d 0.667 0.333 0.585
Ba has 12 neighbours at 3.20–4.12 Å; Ge has 6 neighbours at 2.53–3.20 Å.

VASP's OSZICAR for BaGe2 at 5 GPa, and the stress from its OUTCAR, to which the script adds a correction for the finite basis (the Pulay stress):
       N       E                     dE             d eps       ncg     rms          rms(c)
DAV:   1    -0.560567920917E+02   -0.56057E+02   -0.11291E+00  6104   0.126E+01    0.808E-01
DAV:   2    -0.560499784598E+02    0.68136E-02   -0.10439E-01  7560   0.603E+00    0.699E-01
DAV:   3    -0.560502841480E+02   -0.30569E-03   -0.19773E-02  8344   0.159E+00    0.461E-01
DAV:   4    -0.560508143248E+02   -0.53018E-03   -0.21627E-03  6920   0.695E-01    0.135E-01
DAV:   5    -0.560507961481E+02    0.18177E-04   -0.58336E-04  7496   0.400E-01    0.355E-02
DAV:   6    -0.560508050105E+02   -0.88624E-05   -0.77561E-05  7792   0.912E-02    0.312E-02
DAV:   7    -0.560508008299E+02    0.41806E-05   -0.64215E-06  7152   0.210E-02    0.929E-03
DAV:   8    -0.560507995778E+02    0.12521E-05   -0.64605E-07  3992   0.975E-03    0.570E-03
DAV:   9    -0.560507985360E+02    0.10418E-05   -0.21503E-07  3880   0.842E-03    0.244E-03
DAV:  10    -0.560507982867E+02    0.24936E-06   -0.10105E-07  3840   0.510E-03
   1 F= -.56050798E+02 E0= -.56050421E+02  d E =-.754024E-03
  in kB      48.66195    48.66195    48.50608     0.00000     0.00000     0.00000
  external pressure =       48.61 kB  Pullay stress =        0.00 kB
